# Charges and bonding: VCo5F20, polymorph S3

The nominal charges in VCo5F20 are V +5, Co +3 and F -1.

Charges and bonding of VCo5F20 in polymorph S3
Structure: S3 (P1), 52 atoms
Spins: collinear, with opposed sublattices, the lowest order found in this cell; U − J: Co 3.3 eV, as calculated in VASP for this composition, chosen within the range tried to match HSE06's moment
No gap as relaxed, with no U and the relaxation's own spin order: S3 (P1)
Method: Bader basins of the density in r²SCAN+U with rVV10, by critic2

Bader charges (e) and basin volumes (Å³), as each element's mean (± is the change with lighter settings and to HSE06, and at least 0.01)
V: +2.59 ± 0.09, nominal charge +5, volume 6.0
Co: +2.04 ± 0.01, nominal charge +3, volume 7.2, sites from +1.99 to +2.06
F: -0.64 ± 0.01, nominal charge -1, volume 14.9, sites from -0.75 to -0.45
Nominal charges are assumed with the formula, for every polymorph alike, and need not be this structure's oxidation states

Hirshfeld charges (e), as each element's mean
V +0.68, Co +0.58, F -0.18

Least density on the line between neighbours (e/Å³), as a mean, with their mean distance and the ELF there
V–F: 1.02 at 1.80 Å, ELF 0.21
Co–F: 0.62 at 1.92 Å, ELF 0.15

Range of the smooth density's electrostatic energy at the nuclei, among each element's sites (eV; not core levels: no exchange, correlation or one-centre terms)
V 0.03, Co 1.35, F 1.55

Moments of 0.1 μB or more, in spheres (radii F 0.77 Å, Co 0.78 Å; the spin outside is missed, so projected moments can be larger)
Co +3.09, +3.09, -3.03, -3.08, -3.09, +3.08, +3.09, +3.03, -3.09, -3.09; F -0.31, +0.20, -0.20, +0.31

Wall time and hardware
r²SCAN+rVV10+U, self-consistent (for the charges), in VASP at 600 eV, 52 atoms of S3 (P1), 38 k-points, 285 bands: 7366 s on 60 CPU cores (AMD EPYC)
r²SCAN+rVV10+U, ELF of converged orbitals (for the charges), in VASP at 600 eV, 52 atoms of S3 (P1), 38 k-points, 285 bands: 54 s on 60 CPU cores (AMD EPYC)
r²SCAN+U, self-consistent (for the charges' error bars), in VASP at 500 eV, 52 atoms of S3 (P1), 2 k-points, 285 bands: 1273 s on 60 CPU cores (AMD EPYC)
HSE06, self-consistent from converged r²SCAN+U orbitals (for the charges' error bars), in VASP at 500 eV, 52 atoms of S3 (P1), 2 k-points, 270 bands: 946 s on 60 CPU cores (AMD EPYC)
Bader basins in critic2, 52 atoms of S3 (P1), grid 90×160×240: 7.6 s with 16 CPU threads (AMD EPYC)
Hirshfeld charges in critic2, 52 atoms of S3 (P1), grid 90×160×240: 11.2 s with 16 CPU threads (AMD EPYC)
